# A shear to the peak of the stress for S248: BaZn3Au5

Its self-consistent runs, the preliminary ones and those for corrections included. Energies and band edges depend on the cutoff and k-points, and different programs and functionals share no zero
| Program | Functional | Cutoff (eV) | Cell | Å³/atom | k-points | Energy (eV) | Pressure (GPa) | Largest force (eV/Å) |
| --- | --- | --- | --- | --- | --- | --- | --- | --- |
| Our DFT code | r2scan+rvv10 | 500 | Ba2Au10Zn6 | 20.105 | 58 | −163484.18229 | −0.009 | 0.0032 |
| Our DFT code | r2scan+rvv10 | 500 | Ba2Au10Zn6 | 20.105 | 136 | −163484.18092 | 0.016 | 0.0252 |
| Our DFT code | r2scan+rvv10 | 500 | Ba2Au10Zn6 | 20.105 | 102 | −163484.18062 | 0.070 | 0.0005 |
| Our DFT code | r2scan+rvv10 | 500 | Ba2Au10Zn6 | 20.306 | 102 | −163484.16272 | −0.889 | 0.0025 |
| Our DFT code | r2scan+rvv10 | 500 | Ba2Au10Zn6 | 20.306 | 102 | −163484.17057 | −0.817 | 0.0016 |
| Our DFT code | r2scan+rvv10 | 500 | Ba2Au10Zn6 | 20.306 | 102 | −163484.17341 | −0.811 | 0.0005 |
| Our DFT code | r2scan+rvv10 | 500 | Ba2Au10Zn6 | 20.105 | 102 | −163484.18049 | 0.075 | 0.0015 |
| Our DFT code | r2scan+rvv10 | 500 | Ba2Au10Zn6 | 20.105 | 102 | −163484.17399 | 0.100 | 0.0020 |
| Our DFT code | r2scan+rvv10 | 500 | Ba2Au10Zn6 | 20.124 | 102 | −163484.18240 | 0.002 | 0.0011 |
| Our DFT code | r2scan+rvv10 | 500 | Ba2Au10Zn6 | 20.124 | 102 | −163484.18241 | 0.001 | 0.0022 |
| Our DFT code | r2scan+rvv10 | 500 | Ba2Au10Zn6 | 20.125 | 102 | −163484.18241 | −0.002 | 0.0015 |
| Our DFT code | r2scan+rvv10 | 500 | Ba2Au10Zn6 | 20.180 | 102 | −163484.12115 | −0.019 | 0.0020 |
| Our DFT code | r2scan+rvv10 | 500 | Ba2Au10Zn6 | 20.171 | 102 | −163484.13435 | −0.063 | 0.0014 |
| Our DFT code | r2scan+rvv10 | 500 | Ba2Au10Zn6 | 20.162 | 102 | −163484.13449 | −0.006 | 0.0013 |
| Our DFT code | r2scan+rvv10 | 500 | Ba2Au10Zn6 | 20.160 | 102 | −163484.13453 | −0.004 | 0.0010 |
| Our DFT code | r2scan+rvv10 | 500 | Ba2Au10Zn6 | 20.156 | 102 | −163484.13467 | 0.003 | 0.0009 |
| Our DFT code | r2scan+rvv10 | 500 | Ba2Au10Zn6 | 20.154 | 102 | −163484.13468 | 0.002 | 0.0006 |
| Our DFT code | r2scan+rvv10 | 500 | Ba2Au10Zn6 | 20.194 | 102 | −163483.99479 | −0.013 | 0.0008 |
| Our DFT code | r2scan+rvv10 | 500 | Ba2Au10Zn6 | 20.199 | 102 | −163483.99631 | 0.015 | 0.0010 |
| Our DFT code | r2scan+rvv10 | 500 | Ba2Au10Zn6 | 20.216 | 102 | −163483.99672 | 0.008 | 0.0017 |
| Our DFT code | r2scan+rvv10 | 500 | Ba2Au10Zn6 | 20.214 | 102 | −163483.99976 | 0.017 | 0.0005 |
| Our DFT code | r2scan+rvv10 | 500 | Ba2Au10Zn6 | 20.219 | 102 | −163484.00021 | 0.005 | 0.0013 |
| Our DFT code | r2scan+rvv10 | 500 | Ba2Au10Zn6 | 20.222 | 102 | −163483.99998 | −0.002 | 0.0022 |
| Our DFT code | r2scan+rvv10 | 500 | Ba2Au10Zn6 | 20.266 | 102 | −163483.75599 | −0.121 | 0.0009 |
| Our DFT code | r2scan+rvv10 | 500 | Ba2Au10Zn6 | 20.250 | 102 | −163483.78106 | −0.074 | 0.0012 |
| Our DFT code | r2scan+rvv10 | 500 | Ba2Au10Zn6 | 20.235 | 102 | −163483.78234 | −0.000 | 0.0013 |
| Our DFT code | r2scan+rvv10 | 500 | Ba2Au10Zn6 | 20.236 | 102 | −163483.78159 | −0.003 | 0.0005 |
| Our DFT code | r2scan+rvv10 | 500 | Ba2Au10Zn6 | 20.249 | 102 | −163483.50283 | −0.094 | 0.0007 |
| Our DFT code | r2scan+rvv10 | 500 | Ba2Au10Zn6 | 20.229 | 102 | −163483.50311 | −0.011 | 0.0005 |
| Our DFT code | r2scan+rvv10 | 500 | Ba2Au10Zn6 | 20.221 | 102 | −163483.25477 | −0.785 | 0.0011 |
| Our DFT code | r2scan+rvv10 | 500 | Ba2Au10Zn6 | 20.044 | 102 | −163483.28403 | 0.121 | 0.0016 |
| Our DFT code | r2scan+rvv10 | 500 | Ba2Au10Zn6 | 20.048 | 102 | −163483.28770 | 0.100 | 0.0004 |
| Our DFT code | r2scan+rvv10 | 500 | Ba2Au10Zn6 | 20.072 | 102 | −163483.28835 | −0.009 | 0.0007 |
| Our DFT code | r2scan+rvv10 | 500 | Ba2Au10Zn6 | 20.071 | 102 | −163483.28842 | −0.001 | 0.0025 |
| Our DFT code | r2scan+rvv10 | 500 | Ba2Au10Zn6 | 20.233 | 102 | −163483.64837 | 0.005 | 0.0014 |
| Our DFT code | r2scan+rvv10 | 500 | Ba2Au10Zn6 | 20.233 | 102 | −163483.64794 | −0.002 | 0.0019 |
| Our DFT code | r2scan+rvv10 | 500 | Ba2Au10Zn6 | 20.225 | 102 | −163483.35060 | −0.077 | 0.0015 |
| Our DFT code | r2scan+rvv10 | 500 | Ba2Au10Zn6 | 20.208 | 102 | −163483.35238 | −0.010 | 0.0011 |
| Our DFT code | r2scan+rvv10 | 500 | Ba2Au10Zn6 | 20.206 | 102 | −163483.35324 | 0.005 | 0.0025 |
| Our DFT code | r2scan+rvv10 | 500 | Ba2Au10Zn6 | 20.231 | 102 | −163483.57687 | −0.003 | 0.0007 |
